# Phonons of Li2O in DFT: SrLi2ThO4

Calculated with VASP (r²SCAN+rVV10) and phonopy.

## The displacements

| Run | Atom | Displacement (Å) | Energy above the undisplaced cell (meV) | Restoring force over displacement (eV/Å²) | Electronic steps |
| --- | --- | --- | --- | --- | --- |
| 1 | Li 1 | 0.0000 0.0141 0.0141 | 1.44 | 6.846 | 13 |
| 2 | O 55 | 0.0000 0.0141 0.0141 | 1.91 | 9.573 | 13 |
| 3 | Li 1 | 0.0000 −0.0141 −0.0141 | 1.49 | 5.778 | 13 |
| 4 | O 55 | 0.0000 −0.0141 −0.0141 | 1.91 | 9.573 | 13 |

## The run that the report quotes

```
DAV:   7    -0.536921364702E+03   -0.14476E-05   -0.57724E-05   632   0.245E-02    0.155E-02
DAV:   8    -0.536921271525E+03    0.93177E-04   -0.46375E-06   432   0.111E-02    0.430E-03
DAV:   9    -0.536921281501E+03   -0.99764E-05   -0.95361E-07   344   0.656E-03    0.300E-03
DAV:  10    -0.536921289174E+03   -0.76729E-05   -0.40631E-07   320   0.339E-03    0.221E-03
DAV:  11    -0.536921295071E+03   -0.58968E-05   -0.15911E-07   320   0.302E-03    0.188E-03
DAV:  12    -0.536921301039E+03   -0.59686E-05   -0.10062E-07   320   0.129E-03    0.194E-03
DAV:  13    -0.536921301152E+03   -0.11314E-06   -0.37650E-08   320   0.148E-03
   1 F= -.53692130E+03 E0= -.53692130E+03  d E =-.115379E-25
```

```
  FREE ENERGIE OF THE ION-ELECTRON SYSTEM (eV)
  ---------------------------------------------------
  free  energy   TOTEN  =      -536.92130115 eV

  energy  without entropy=     -536.92130115  energy(sigma->0) =     -536.92130115
 POSITION                                       TOTAL-FORCE (eV/Angst)
 -----------------------------------------------------------------------------------
      1.14333      1.14333      1.14333         0.007314      0.021725      0.021725
      1.14333      3.43000      3.43000         0.007227     -0.004579     -0.004579
      1.14333      5.71667      5.71667         0.006215      0.008643      0.008643
      3.43000      1.14333      3.43000        -0.002246      0.007092     -0.002382
      3.43000      3.43000      5.71667         0.002291     -0.002230     -0.007235
      3.43000      5.71667      8.00334         0.002544      0.003698      0.000592
      5.71667      1.14333      5.71667        -0.005261      0.020033      0.009352
      5.71667      3.43000      8.00334         0.003891     -0.002841     -0.001832
      5.71667      5.71667     10.29001        -0.000878      0.001353     -0.007905
      3.43000      3.43000      1.14333        -0.002246     -0.002382      0.007092
      3.43000      5.71667      3.43000         0.002291     -0.007235     -0.002230
      3.43000      8.00334      5.71667         0.002544      0.000592      0.003698
      5.71667      3.43000      3.43000        -0.007255     -0.000036     -0.000036
      5.71667      5.71667      5.71667        -0.002313     -0.003353     -0.003353
      5.71667      8.00334      8.00334        -0.004097      0.003017      0.003017
      8.00334      3.43000      5.71667        -0.001689      0.000755      0.003829
      8.00334      5.71667      8.00334         0.003193     -0.004232      0.002107
      8.00334      8.00334     10.29001        -0.001307      0.000843     -0.004248
      5.71667      5.71667      1.14333        -0.005261      0.009352      0.020033
      5.71667      8.00334      3.43000         0.003891     -0.001832     -0.002841
      5.71667     10.29001      5.71667        -0.000878     -0.007905      0.001353
      8.00334      5.71667      3.43000        -0.001689      0.003829      0.000755
      8.00334      8.00334      5.71667         0.003193      0.002107     -0.004232
      8.00334     10.29001      8.00334        -0.001307     -0.004248      0.000843
     10.29001      5.71667      5.71667        -0.006174      0.001503      0.001503
     10.29001      8.00334      8.00334         0.001074     -0.001598     -0.001598
     10.29001     10.29001     10.29001         0.000056     -0.000356     -0.000356
      3.43000      3.43000      3.43000        -0.000056     -0.000356     -0.000356
      3.43000      5.71667      5.71667         0.006174      0.001503      0.001503
      3.43000      8.00334      8.00334        -0.001074     -0.001598     -0.001598
      5.71667      3.43000      5.71667         0.001689      0.000755      0.003829
      5.71667      5.71667      8.00334        -0.003193     -0.004232      0.002107
      5.71667      8.00334     10.29001         0.001307      0.000843     -0.004248
      8.00334      3.43000      8.00334        -0.003891     -0.002841     -0.001832
      8.00334      5.71667     10.29001         0.000878      0.001353     -0.007905
      8.00334      8.00334     12.57667         0.005261      0.020033      0.009352
      5.71667      5.71667      3.43000         0.001689      0.003829      0.000755
      5.71667      8.00334      5.71667        -0.003193      0.002107     -0.004232
      5.71667     10.29001      8.00334         0.001307     -0.004248      0.000843
      8.00334      5.71667      5.71667         0.002313     -0.003353     -0.003353
      8.00334      8.00334      8.00334         0.004097      0.003017      0.003017
      8.00334     10.29001     10.29001         0.007255     -0.000036     -0.000036
     10.29001      5.71667      8.00334        -0.002544      0.003698      0.000592
     10.29001      8.00334     10.29001         0.002246      0.007092     -0.002382
     10.29001     10.29001     12.57667        -0.002291     -0.002230     -0.007235
      8.00334      8.00334      3.43000        -0.003891     -0.001832     -0.002841
      8.00334     10.29001      5.71667         0.000878     -0.007905      0.001353
      8.00334     12.57667      8.00334         0.005261      0.009352      0.020033
     10.29001      8.00334      5.71667        -0.002544      0.000592      0.003698
     10.29001     10.29001      8.00334         0.002246     -0.002382      0.007092
     10.29001     12.57667     10.29001        -0.002291     -0.007235     -0.002230
     12.57667      8.00334      8.00334        -0.007314      0.021725      0.021725
     12.57667     10.29001     10.29001        -0.007227     -0.004579     -0.004579
     12.57667     12.57667     12.57667        -0.006215      0.008643      0.008643
      0.00000      0.01414      0.01414         0.000000     -0.135388     -0.135388
      0.00000      2.28667      2.28667         0.000000      0.021205      0.021205
      0.00000      4.57334      4.57334         0.000000      0.017506      0.017506
      2.28667      0.00000      2.28667         0.013903     -0.004670      0.008856
      2.28667      2.28667      4.57334        -0.000813      0.001309      0.003008
      2.28667      4.57334      6.86000        -0.010451      0.005529     -0.004616
      4.57334      0.00000      4.57334         0.010451     -0.004616      0.005529
      4.57334      2.28667      6.86000        -0.013903      0.008856     -0.004670
      4.57334      4.57334      9.14667         0.000813      0.003008      0.001309
      2.28667      2.28667      0.00000         0.013903      0.008856     -0.004670
      2.28667      4.57334      2.28667        -0.000813      0.003008      0.001309
      2.28667      6.86000      4.57334        -0.010451     -0.004616      0.005529
      4.57334      2.28667      2.28667         0.002700     -0.000535     -0.000535
      4.57334      4.57334      4.57334        -0.001001      0.001150      0.001150
      4.57334      6.86000      6.86000         0.002279     -0.000855     -0.000855
      6.86000      2.28667      4.57334         0.000000     -0.003324     -0.006639
      6.86000      4.57334      6.86000         0.000000      0.005587     -0.000879
      6.86000      6.86000      9.14667         0.000000     -0.000834      0.000985
      4.57334      4.57334      0.00000         0.010451      0.005529     -0.004616
      4.57334      6.86000      2.28667        -0.013903     -0.004670      0.008856
      4.57334      9.14667      4.57334         0.000813      0.001309      0.003008
      6.86000      4.57334      2.28667         0.000000     -0.006639     -0.003324
      6.86000      6.86000      4.57334         0.000000     -0.000879      0.005587
      6.86000      9.14667      6.86000         0.000000      0.000985     -0.000834
      9.14667      4.57334      4.57334         0.001001      0.001150      0.001150
      9.14667      6.86000      6.86000        -0.002279     -0.000855     -0.000855
      9.14667      9.14667      9.14667        -0.002700     -0.000535     -0.000535
 -----------------------------------------------------------------------------------
    total drift:                               -0.000001      0.005129      0.005130
```

## Frequencies at the wave vectors that the supercell holds, in THz

(0.000, −0.333, 0.000): 7.20 7.20 10.61 14.15 14.15 15.50 15.50 16.63 19.97

(0.000, −0.333, −0.333): 7.27 7.27 10.63 12.52 12.64 12.64 17.84 17.84 22.41

(0.000, 0.333, −0.333): 8.06 10.51 11.31 12.12 13.08 13.49 16.83 18.39 20.48

Further known sources of error: the cutoff or the Fourier grid; the mesh of k-points or wave vectors.
